# The removal of one atom for S1: K3CrB2O6

Its self-consistent runs, the preliminary ones and those for corrections included. Energies and band edges depend on the cutoff and k-points, and different programs and functionals share no zero
| Program | Functional | Cutoff (eV) | Cell | Å³/atom | k-points | Energy (eV) | Pressure (GPa) | Largest force (eV/Å) |
| --- | --- | --- | --- | --- | --- | --- | --- | --- |
| VASP | r2scan+rvv10 (spin) | 600 | K5Cr2B4O12 | 13.980 | 7 | −226.70243 | 1.339 | 0.7550 |
| VASP | r2scan+rvv10 (spin) | 600 | K5Cr2B4O12 | 13.980 | 7 | −226.70243 | 1.338 | 0.7525 |
| VASP | r2scan+rvv10 (spin) | 600 | K5Cr2B4O12 | 13.739 | 7 | −226.83513 | −0.018 | 0.0112 |
| VASP | r2scan+rvv10 (spin) | 600 | K5Cr2B4O12 | 14.106 | 7 | −226.50488 | 1.464 | 1.2669 |
| VASP | r2scan+rvv10 (spin) | 600 | K5Cr2B4O12 | 14.106 | 7 | −226.50488 | 1.468 | 1.2682 |
| VASP | r2scan+rvv10 (spin) | 600 | K5Cr2B4O12 | 14.138 | 7 | −226.71232 | 0.090 | 0.0299 |
| VASP | r2scan+rvv10 (spin) | 600 | K5Cr2B4O12 | 13.733 | 7 | −226.83517 | 0.021 | 0.0054 |
| VASP | r2scan+rvv10 (spin) | 600 | K5Cr2B4O12 | 13.728 | 7 | −226.83515 | 0.000 | 0.0167 |
| VASP | r2scan+rvv10 (spin) | 600 | K5Cr2B4O12 | 13.756 | 7 | −226.83488 | −0.027 | 0.0324 |
| VASP | r2scan+rvv10 (spin) | 600 | K5Cr2B4O12 | 13.731 | 7 | −226.83520 | −0.005 | 0.0062 |
| VASP | r2scan+rvv10 (spin) | 600 | K5Cr2B4O12 | 13.731 | 22 | −226.83527 | 0.008 | 0.0034 |
| VASP | r2scan+rvv10 (spin) | 600 | K6Cr2B4O12 | 13.277 | 7 | −237.78890 | 0.035 | 0.0079 |
| VASP | r2scan+rvv10 (spin) | 600 | K6Cr2B4O12 | 13.277 | 17 | −237.78861 | 0.022 | 0.0046 |
| VASP | r2scan+rvv10 (spin) | 600 | K6Cr2B4O12 | 13.279 | 7 | −237.78838 | −0.005 | 0.0192 |
| VASP | r2scan+rvv10 (spin) | 600 | K6Cr2B4O12 | 13.279 | 22 | −237.78827 | −0.008 | 0.0191 |
